# Local structure and the atoms' vibrations: KTlV6Ag2Au2O18, polymorph F3

The nominal charges in KTlV6Ag2Au2O18 are K +1, Tl +1, V +5, Ag +1, Au +1 and O -2.

Local structure and the atoms' vibrations of polymorph F3: near contacts, from the learned potential's harmonic phonons
Polymorph F3's values are those of ordering F3-2 (P1, 60 atoms) alone. It stands for 99% of the weight at 300 K, which is its own and that of any other orderings that weren't calculated and are assigned to it. It is periodic, so disorder among the sites isn't included.
| Pair | Contacts in the primitive cell | Mean length (Å) | Static variance (Å²) | Thermal σ² at 20 K (Å²) | At 300 K | Range of lengths (Å) | Range of σ² at 300 K |
| --- | --- | --- | --- | --- | --- | --- | --- |
| K–O | 20 | 2.851 | 0.0304 | 0.0067 | 0.0189 | 2.644 to 3.301 | 0.0114 to 0.0281 |
| V–O | 48 | 1.776 | 0.0114 | 0.0021 | 0.0027 | 1.625 to 1.913 | 0.0016 to 0.0041 |
| Ag–O | 26 | 2.558 | 0.0381 | 0.0066 | 0.0328 | 2.264 to 3.048 | 0.0083 to 0.1043 |
| Au–O | 8 | 2.002 | 0.0003 | 0.0021 | 0.0027 | 1.979 to 2.032 | 0.0024 to 0.0033 |
| Tl–O | 12 | 2.832 | 0.0208 | 0.0062 | 0.0282 | 2.649 to 3.053 | 0.0156 to 0.0509 |
| Tl–Au from 3.20 Å | 4 | 3.314 | 0.0113 | 0.0039 | 0.0338 | 3.196 to 3.482 | 0.0288 to 0.0414 |
| Tl–Au from 3.69 Å | 2 | 3.726 | 0.0014 | 0.0034 | 0.0279 | 3.689 to 3.763 | 0.0275 to 0.0283 |

The atoms' vibrations in F3, where β is the reduced partition function ratio for a nominal isotope one unit heavier than the element's mean mass
| Element | Kinetic energy at 300 K (meV) | Mean force constant (N/m) | 1000 ln β per mass unit at 300 K | At 600 K |
| --- | --- | --- | --- | --- |
| O | 54.87 | 240 | 36.61 | 10.28 |
| K | 40.32 | 48 | 1.48 | 0.38 |
| V | 51.18 | 585 | 9.24 | 2.58 |
| Ag | 39.35 | 50 | 0.20 | 0.05 |
| Au | 39.95 | 193 | 0.23 | 0.06 |
| Tl | 38.96 | 30 | 0.03 | 0.01 |

Limits and warnings
The motion is harmonic, so the peaks are symmetric. These values have no error bar of their own. In a shaken cell the potential's harmonic forces are 1.01 times r²SCAN+rVV10's, and σ² goes as the inverse square root of that ratio when cold and as its inverse when hot.
For these phonons DFT's structure of F3 was relaxed afresh in the learned potential, which changed it by 1.0% in volume and up to 0.34 Å in an atom's place. The phonons are those of the result, which can differ from the search's structure too.
With the force constants interpolated between the supercell's own wave vectors, F3 has imaginary modes down to 0.08i THz, which are left out of any sum that meets them. At q = (1/8, −1/8, 0) in the conventional cell's reciprocal axes, interpolation gives 0.08i THz, and a supercell that holds that wave vector gives 0.26 THz. So that mode is an artefact of the interpolation.
For Ag in F3 48% of the rms force isn't harmonic at 300 K, so that element's motion is rough from there.
No separate long-range electric term is added to the phonons, so the splitting of longitudinal from transverse optical modes is missing at Γ and rough near it.
The list of V–O contacts stops at a gap after 1.913 Å. The next, at 2.081 Å, is still a close one, so the count doesn't give the coordination number.
The Ag–O shell has no clear end, as the next distance after 3.048 Å is 3.218 Å.

Wall time and hardware
The phonons, the pair distributions and the neutron spectra together, in the learned potential, for F3 (60 atoms in the cell): 123 s on one H100 and 20 CPU cores, both shared with up to five other calculations.
